# Phonons of NaTlHg4 in DFT: Na4Tl2Zn12Ag3Hg3Au36

Calculated with VASP (r²SCAN+rVV10) and phonopy.

## The displacements

| Run | Atom | Displacement (Å) | Energy above the undisplaced cell (meV) | Restoring force over displacement (eV/Å²) | Electronic steps |
| --- | --- | --- | --- | --- | --- |
| 1 | Na 1 | −0.0062 −0.0107 −0.0157 | 0.32 | 1.854 | 12 |
| 2 | Hg 9 | −0.0062 −0.0107 −0.0157 | 0.53 | 2.076 | 11 |
| 3 | Tl 41 | −0.0062 −0.0107 −0.0157 | 0.41 | 2.076 | 11 |
| 4 | Hg 9 | 0.0062 0.0107 0.0157 | 0.29 | 2.008 | 11 |
| 5 | Na 1 | 0.0062 0.0107 0.0157 | 0.32 | 1.856 | 11 |
| 6 | Tl 41 | 0.0062 0.0107 0.0157 | 0.41 | 2.080 | 12 |

## The run that the report quotes

```
DAV:   6    -0.201250103767E+04    0.86206E-03   -0.47130E-04 12240   0.719E-02    0.367E-02
DAV:   7    -0.201250095302E+04    0.84648E-04   -0.51494E-05 10320   0.295E-02    0.236E-02
DAV:   8    -0.201250090532E+04    0.47705E-04   -0.61236E-06  5552   0.100E-02    0.575E-03
DAV:   9    -0.201250092959E+04   -0.24274E-04   -0.17303E-06  4368   0.777E-03    0.298E-03
DAV:  10    -0.201250092533E+04    0.42639E-05   -0.10939E-06  4224   0.643E-03    0.142E-03
DAV:  11    -0.201250092700E+04   -0.16766E-05   -0.67518E-07  4136   0.526E-03    0.891E-04
DAV:  12    -0.201250092665E+04    0.35588E-06   -0.44377E-07  4104   0.405E-03
   1 F= -.20125009E+04 E0= -.20124429E+04  d E =-.116086E+00
```

```
  FREE ENERGIE OF THE ION-ELECTRON SYSTEM (eV)
  ---------------------------------------------------
  free  energy   TOTEN  =     -2012.50092665 eV

  energy  without entropy=    -2012.38484055  energy(sigma->0) =    -2012.44288360
 POSITION                                       TOTAL-FORCE (eV/Angst)
 -----------------------------------------------------------------------------------
      0.00000      0.00000      0.00000        -0.000574     -0.000994      0.011669
     -5.11472      0.00000      0.00000         0.000044      0.000004     -0.000070
     -7.67209     -4.42948      0.00000        -0.000019      0.000040     -0.000070
     -2.55736     -4.42948      0.00000         0.000045      0.000078     -0.000070
      0.00000      0.00000     -6.46936        -0.000633     -0.001096      0.012211
     -5.11472      0.00000     -6.46936         0.000050      0.000001     -0.000073
     -7.67209     -4.42948     -6.46936        -0.000024      0.000044     -0.000073
     -2.55736     -4.42948     -6.46936         0.000052      0.000090     -0.000074
    -12.78681     -7.38247    -11.38220         0.000180     -0.000532      0.011475
     -7.67209     -7.38247    -11.38220         0.003199     -0.003132      0.014175
     -5.11472     -2.95299    -11.38220        -0.000424     -0.000715      0.013183
    -10.22945     -2.95299    -11.38220        -0.000510      0.008461      0.016786
    -12.78681     -7.38247     -4.91284         0.000522      0.000294      0.013195
     -7.67209     -7.38247     -4.91284        -0.000594      0.000361      0.013449
     -5.11472     -2.95299     -4.91284         0.000117      0.000253      0.013208
    -10.22945     -2.95299     -4.91284         0.000010     -0.000749      0.013680
     -5.11472     -5.90598    -11.38220        -0.000550     -0.000110      0.011475
    -10.22945     -5.90598    -11.38220        -0.000407     -0.000724      0.013183
     -7.67209     -1.47649    -11.38220        -0.004312      0.001204      0.014175
     -2.55736     -1.47649    -11.38220         0.007582      0.003789      0.016786
     -5.11472     -5.90598     -4.91284        -0.000007      0.000599      0.013195
    -10.22945     -5.90598     -4.91284         0.000161      0.000228      0.013208
     -7.67209     -1.47649     -4.91284         0.000609     -0.000334      0.013449
     -2.55736     -1.47649     -4.91284        -0.000654     -0.000366      0.013680
    -12.78681     -7.38247     -8.02588         0.008111      0.004010     -0.009360
     -7.67209     -7.38247     -8.02588        -0.004455      0.001231     -0.012219
     -5.11472     -2.95299     -8.02588        -0.000413     -0.000737     -0.013197
    -10.22945     -2.95299     -8.02588        -0.000571     -0.000056     -0.014952
    -12.78681     -7.38247     -1.55652        -0.000614     -0.000360     -0.012704
     -7.67209     -7.38247     -1.55652         0.000573     -0.000298     -0.012913
     -5.11472     -2.95299     -1.55652         0.000162      0.000245     -0.013184
    -10.22945     -2.95299     -1.55652        -0.000008      0.000540     -0.013127
     -5.11472     -5.90598     -8.02588        -0.000583      0.009030     -0.009360
    -10.22945     -5.90598     -8.02588        -0.000432     -0.000726     -0.013197
     -7.67209     -1.47649     -8.02588         0.003293     -0.003242     -0.012219
     -2.55736     -1.47649     -8.02588         0.000237     -0.000522     -0.014952
     -5.11472     -5.90598     -1.55652        -0.000005     -0.000712     -0.012704
    -10.22945     -5.90598     -1.55652         0.000131      0.000263     -0.013184
     -7.67209     -1.47649     -1.55652        -0.000545      0.000348     -0.012913
     -2.55736     -1.47649     -1.55652         0.000472      0.000263     -0.013127
     -5.10852     -8.84822     -9.68835        -0.008447     -0.014631     -0.039661
     -5.11472      0.00000     -9.70404        -0.000747      0.000403      0.000504
     -7.67209     -4.42948     -9.70404         0.000722     -0.000445      0.000504
     -2.55736     -4.42948     -9.70404        -0.000751     -0.001300      0.000511
      0.00000      0.00000     -3.23468         0.000244      0.000422     -0.000910
     -5.11472      0.00000     -3.23468         0.000056     -0.000374      0.000202
     -7.67209     -4.42948     -3.23468        -0.000352     -0.000139      0.000202
     -2.55736     -4.42948     -3.23468         0.000055      0.000096      0.000206
 -----------------------------------------------------------------------------------
    total drift:                               -0.000068     -0.000118      0.000576
```

## Frequencies at the wave vectors that the supercell holds, in THz

(0.000, 0.000, 0.500): 0.40i 0.59 0.59 0.68 0.68 0.87 1.33 1.48 1.55 1.55 1.80 2.60 2.60 2.72 2.72 3.62 3.62 4.68

(0.500, 0.500, 0.000): 0.27i 0.50 0.66 0.66 0.78 1.11 1.28 1.44 1.50 1.67 2.01 2.15 2.42 2.52 2.71 3.79 3.81 4.83

(0.500, 0.000, 0.500): 0.32 0.65 0.92 0.94 1.17 1.24 1.28 1.32 1.52 1.52 1.73 2.29 2.44 2.54 2.88 3.63 3.77 4.75
